# Thermal conductivity of the lattice: KH2Pb2AuO4, polymorph S72

The nominal charges in KH2Pb2AuO4 are K +1, H +1, Pb +2, Au +1 and O -2.

Thermal conductivity of the lattice of polymorph S72, from three-phonon and isotope scattering in the learned potential (phono3py, relaxation times, with the terms between branches)
| T (K) | Mean over directions (W/(m K)) | Share from coherence between branches |
| --- | --- | --- |
| 100 | 2.17 | 7% |
| 200 | 1.36 | 22% |
| 300 | 1.10 | 33% |
| 600 | 0.814 | 54% |
| 900 | 0.722 | 65% |

At 300 K, in W/(m K)
| Mean | Error bar | Along a | Along b | Along c | Mean with 30 nm grains |
| --- | --- | --- | --- | --- | --- |
| 1.10 | ±0.20 | 2.02 | 0.651 | 0.622 | 0.949 |

Sources of the error bar of S72, added in quadrature
| Source | Arithmetic | Change (W/(m K)) |
| --- | --- | --- |
| Mesh, carried on to an endless one | (1.096 − 1.024)/(∛(320/126) − 1) | 0.198 |
| Range of the constants | 1.034 − 1.024 | 0.010 |

Diffusivity κ/C and effusivity √(κC) of S72, from the mean conductivity and the harmonic heat capacity
| T (K) | κ (W/(m K)) | C (MJ/(m³ K)) | Diffusivity (mm²/s) | Effusivity (W √s/(m² K)) |
| --- | --- | --- | --- | --- |
| 100 | 2.17 | 1.20 | 1.81 | 1610 |
| 300 | 1.10 | 1.94 | 0.564 | 1460 |
| 600 | 0.814 | 2.23 | 0.364 | 1350 |

The modes of S72 at 300 K, with medians weighted by the heat carried as particles
| Median frequency (THz) | Speed (km/s) | Lifetime (ps) | Mean free path (nm) |
| --- | --- | --- | --- |
| 1.2 | 1.36 | 4.1 | 3.3 |

Anharmonicity of S72
| T (K) | Width ÷ frequency, capped at 100%, mean by heat capacity | Heat capacity in overdamped modes | Anharmonic share of the rms force |
| --- | --- | --- | --- |
| 100 | 1.4% | 0.0% | 50% |
| 300 | 5.0% | 0.0% | 51% |
| 600 | 10.3% | 0.0% | 60% |

Limits and warnings
The bar is the mean's alone, and covers the mesh and the range of the third-order constants, but those constants weren't tested against DFT for S72. It doesn't cover the harmonic supercell's size, four-phonon scattering, the shift of frequencies with temperature or defects, which may matter more.
With the force constants interpolated between the supercell's own wave vectors, S72 has imaginary modes down to 0.23i THz, which are left out of any sum that meets them. At q = (0, 1/10, 1/10) in the conventional cell's reciprocal axes, interpolation gives 0.23i THz, and a supercell that holds that wave vector gives 0.21 THz. So that mode is an artefact of the interpolation.
In S72 50% of the rms force at 100 K isn't harmonic, so its values at that temperature and above are rough.
No separate long-range electric term is added to the phonons, so the splitting of longitudinal from transverse optical modes is missing at Γ and rough near it.
The values are for a perfect crystal, and assume that the phase survives at each temperature.

Wall time and hardware
The test of anharmonicity, the third-order constants and phono3py's three runs, in the learned potential, for S72 (20 atoms in the cell): 610 s on one H100 and 20 CPU cores, both shared with up to five other calculations.




Further known sources of error: the mesh of k-points or wave vectors.